# A search for the first reaction for S53: NiH2BrN

Its self-consistent runs, the preliminary ones and those for corrections included. Energies and band edges depend on the cutoff and k-points, and different programs and functionals share no zero
| Program | Functional | Cutoff (eV) | Cell | Å³/atom | k-points | Energy (eV) | Pressure (GPa) | Largest force (eV/Å) |
| --- | --- | --- | --- | --- | --- | --- | --- | --- |
| VASP | r2scan+rvv10 (spin) | 500 | N4 | 22.291 | 15 | −36.05273 |  | 0.8849 |
| VASP | r2scan+rvv10 | 600 | N4 | 20.298 | 9 | −36.10098 | 0.019 | 0.0264 |
| VASP | r2scan+rvv10 | 600 | N4 | 20.020 | 9 | −36.10134 | 0.048 | 0.0305 |
| VASP | r2scan+rvv10 | 600 | N4 | 20.020 | 39 | −36.10165 | −0.016 | 0.0299 |
| VASP | r2scan+rvv10 (spin) | 500 | Ni1Br2 | 25.353 | 10 | −40.55010 |  | 0.0350 |
| VASP | r2scan+rvv10 (spin) | 600 | Ni1Br2 | 23.473 | 8 | −40.60236 | 0.033 | 0.0010 |
| VASP | r2scan+rvv10 (spin) | 600 | Ni1Br2 | 23.467 | 8 | −40.60229 | 0.014 | 0.0005 |
| VASP | r2scan+rvv10 | 500 | Ni1Br2 | 23.467 | 10 | −39.26828 |  | 0.2086 |
| VASP | r2scan+rvv10 (spin) | 500 | Ni1Br2 | 23.467 | 10 | −40.57282 |  | 0.0015 |
| VASP | r2scan+rvv10 (spin) | 500 | Ni2Br4 | 23.467 | 13 | −81.10075 |  | 0.0210 |
| VASP | r2scan+rvv10 (spin) | 500 | Ni2Br4 | 23.467 | 8 | −81.15532 |  | 0.0036 |
| VASP | r2scan+rvv10 (spin) | 500 | Ni1Br2 | 23.467 | 16 | −40.57291 |  | 0.0016 |
| VASP | r2scan+rvv10 (spin) | 500 | Ni2Br4 | 23.467 | 21 | −81.11106 |  | 0.0244 |
| VASP | r2scan+rvv10 (spin) | 500 | Ni1Br2 | 23.467 | 20 | −40.57288 |  | 0.0020 |
| VASP | r2scan+rvv10 (spin) | 600 | Ni2Br4 | 23.467 | 20 | −81.21481 | −0.038 | 0.0112 |
| VASP | r2scan+rvv10 (spin) | 500 | Ni1H6Br2N2 | 12.586 | 12 | −82.96161 |  | 0.0846 |
| VASP | r2scan+rvv10 (spin) | 600 | Ni1H6Br2N2 | 11.617 | 11 | −83.07777 | 0.025 | 0.0201 |
| VASP | r2scan+rvv10 | 500 | Ni1H6Br2N2 | 11.617 | 12 | −81.88574 |  | 0.7972 |
| VASP | r2scan+rvv10 (spin) | 500 | Ni1H6Br2N2 | 11.617 | 12 | −83.01580 |  | 0.0378 |
| VASP | r2scan+rvv10 (spin) | 500 | Ni2H12Br4N4 | 11.617 | 6 | −166.00905 |  | 0.0379 |
| VASP | r2scan+rvv10 (spin) | 500 | Ni2H12Br4N4 | 11.617 | 9 | −166.04426 |  | 0.0407 |
| VASP | r2scan+rvv10 (spin) | 500 | Ni1H6Br2N2 | 11.617 | 14 | −83.01471 |  | 0.0379 |
| VASP | r2scan+rvv10 (spin) | 600 | Ni2H12Br4N4 | 11.634 | 8 | −166.17239 | −0.006 | 0.0278 |
| VASP | r2scan+rvv10 (spin) | 600 | Ni1H6Br2N2 | 11.617 | 53 | −83.08082 | −0.097 | 0.0193 |
| VASP | r2scan+rvv10 (spin) | 600 | Ni2H12Br4N4 | 11.634 | 30 | −166.17573 | −0.202 | 0.0246 |
| VASP | r2scan+rvv10 | 600 | O1H2 | 650.000 | 1 | −15.06425 | −0.002 | 0.0013 |
| VASP | r2scan+rvv10 | 600 | O1H2 | 650.000 | 1 | −15.06427 | −0.002 | 0.0012 |
| VASP | r2scan+rvv10 (spin) | 500 | H24O12 | 7.553 | 6 | −189.25167 |  | 0.1471 |
| VASP | r2scan+rvv10 | 600 | H24O12 | 7.623 | 6 | −189.36414 | 0.038 | 0.0126 |
| VASP | r2scan+rvv10 | 600 | H24O12 | 7.623 | 16 | −189.36338 | −0.244 | 0.0133 |
| VASP | r2scan+rvv10 (spin) | 500 | H24O12 | 7.799 | 6 | −189.14530 |  | 0.1302 |
| VASP | r2scan+rvv10 | 600 | H24O12 | 7.701 | 6 | −189.29031 | 0.011 | 0.0062 |
| VASP | r2scan+rvv10 | 600 | H24O12 | 7.701 | 18 | −189.29003 | −0.193 | 0.0065 |
| VASP | r2scan+rvv10 (spin) | 500 | H8O4 | 6.227 | 12 | −63.04217 |  | 0.1829 |
| VASP | r2scan+rvv10 | 600 | H8O4 | 6.064 | 12 | −63.09340 | 0.126 | 0.0226 |
| VASP | r2scan+rvv10 | 600 | H8O4 | 6.064 | 40 | −63.09294 | −0.169 | 0.0225 |
| VASP | r2scan+rvv10 (spin) | 500 | Ni1O1 | 9.161 | 16 | −20.39771 |  | 0.0000 |
| VASP | r2scan+rvv10 (spin) | 600 | Ni1O1 | 9.091 | 16 | −20.42537 | 0.367 | 0.0000 |
| VASP | r2scan+rvv10 (spin) | 600 | Ni1O1 | 9.091 | 104 | −20.42625 | 0.345 | 0.0000 |
| VASP | r2scan+rvv10 | 500 | Ni1O1 | 9.091 | 22 | −19.47187 |  | 0.0000 |
| VASP | r2scan+rvv10 (spin) | 500 | Ni1O1 | 9.091 | 22 | −20.39890 |  | 0.0000 |
| VASP | r2scan+rvv10 (spin) | 500 | Ni2O2 | 9.091 | 32 | −40.75037 |  | 0.0000 |
| VASP | r2scan+rvv10 (spin) | 500 | Ni2O2 | 9.091 | 35 | −41.13423 |  | 0.0000 |
| VASP | r2scan+rvv10 (spin) | 500 | Ni1O1 | 9.091 | 29 | −20.39901 |  | 0.0000 |
| VASP | r2scan+rvv10 (spin) | 500 | Ni4O4 | 9.091 | 21 | −81.77595 |  | 0.0000 |
| VASP | r2scan+rvv10 (spin) | 500 | Ni4O4 | 9.091 | 24 | −81.82635 |  | 0.0528 |
| VASP | r2scan+rvv10 (spin) | 600 | Ni2O2 | 8.925 | 16 | −41.18899 | 0.460 | 0.0000 |
| VASP | r2scan+rvv10 (spin) | 500 | Ni6N2 | 9.614 | 12 | −91.99659 |  | 0.0192 |
| VASP | r2scan+rvv10 | 600 | Ni6N2 | 9.503 | 15 | −92.21552 | 0.015 | 0.0067 |
| VASP | r2scan+rvv10 (spin) | 500 | Ni6N2 | 9.503 | 40 | −92.00866 |  | 0.0141 |
| VASP | r2scan+rvv10 | 500 | Ni6N2 | 9.503 | 40 | −92.00866 |  | 0.0079 |
| VASP | r2scan+rvv10 | 600 | Ni6N2 | 9.503 | 72 | −92.22037 | 0.060 | 0.0053 |
